# Local structure and the atoms' vibrations: Na9CaCu9Hg6Pd2Br36, polymorph S11

The nominal charges in Na9CaCu9Hg6Pd2Br36 are Na +1, Ca +2, Cu +1, Hg +2, Pd +2 and Br -1.

Local structure and the atoms' vibrations of polymorph S11: near contacts, from the learned potential's harmonic phonons
| Pair | Contacts in the primitive cell | Mean length (Å) | Static variance (Å²) | Thermal σ² at 20 K (Å²) | At 300 K | Range of lengths (Å) | Range of σ² at 300 K |
| --- | --- | --- | --- | --- | --- | --- | --- |
| Na–Cu | 5 | 3.529 | 0.0312 | 0.0092 | 0.0502 | 3.270 to 3.783 | 0.0447 to 0.0613 |
| Na–Br | 54 | 2.948 | 0.0064 | 0.0069 | 0.0258 | 2.808 to 3.142 | 0.0144 to 0.0483 |
| Ca–Br | 6 | 2.885 | 0.0020 | 0.0035 | 0.0100 | 2.837 to 2.971 | 0.0085 to 0.0129 |
| Cu–Cu | 1 | 2.778 | 0.0000 | 0.0078 | 0.0528 | 2.778 to 2.778 | 0.0528 to 0.0528 |
| Cu–Br | 35 | 2.497 | 0.0308 | 0.0046 | 0.0277 | 2.347 to 3.028 | 0.0059 to 0.2910 |
| Cu–Pd | 3 | 2.908 | 0.0020 | 0.0048 | 0.0292 | 2.874 to 2.971 | 0.0278 to 0.0299 |
| Pd–Br | 8 | 2.457 | 0.0002 | 0.0017 | 0.0038 | 2.431 to 2.479 | 0.0033 to 0.0043 |
| Hg–Br | 25 | 2.691 | 0.0374 | 0.0025 | 0.0125 | 2.428 to 3.090 | 0.0026 to 0.0268 |

The atoms' vibrations in S11, where β is the reduced partition function ratio for a nominal isotope one unit heavier than the element's mean mass
| Element | Kinetic energy at 300 K (meV) | Mean force constant (N/m) | 1000 ln β per mass unit at 300 K | At 600 K |
| --- | --- | --- | --- | --- |
| Na | 40.46 | 31 | 2.71 | 0.68 |
| Ca | 41.47 | 87 | 2.53 | 0.64 |
| Cu | 39.77 | 51 | 0.59 | 0.15 |
| Br | 39.85 | 69 | 0.51 | 0.13 |
| Pd | 41.03 | 194 | 0.81 | 0.21 |
| Hg | 39.42 | 103 | 0.12 | 0.03 |

Limits and warnings
The motion is harmonic, so the peaks are symmetric. These values have no error bar of their own.
For these phonons DFT's structure of S11 was relaxed afresh in the learned potential, which changed it by 1.3% in volume and up to 0.61 Å in an atom's place. The phonons are those of the result, which can differ from the search's structure too.
In S11 98% of the rms force at 300 K isn't harmonic, so its values at that temperature and above are rough.
For Cu in S11 51% of the rms force isn't harmonic at 100 K, so that element's motion is rough from there.
No separate long-range electric term is added to the phonons, so the splitting of longitudinal from transverse optical modes is missing at Γ and rough near it.
The Na–Cu shell has no clear end, as the next distance after 3.783 Å is 4.025 Å.
Neutrons are strongly absorbed by natural Hg, and that absorption is left out.

Wall time and hardware
The phonons, the pair distributions and the neutron spectra together, in the learned potential, for S11 (63 atoms in the cell): 44 s on one H100 and 20 CPU cores, both shared with up to five other calculations.
